# A pull to the peak of the stress for F1-1: BaSrHgPbO4

Its self-consistent runs, the preliminary ones and those for corrections included. Energies and band edges depend on the cutoff and k-points, and different programs and functionals share no zero. A gap that is reported also takes in k-points off these meshes
| Program | Functional | Cutoff (eV) | Cell | Å³/atom | k-points | Energy (eV) | Band edges on its mesh (eV) | Pressure (GPa) | Largest force (eV/Å) |
| --- | --- | --- | --- | --- | --- | --- | --- | --- | --- |
| Our DFT code | r2scan+rvv10 | 500 | Ba1Sr1Pb1Hg1O4 | 19.207 | 23 | −37536.49176 | 8.0555 10.7138 | −0.004 | 0.0026 |
| Our DFT code | r2scan+rvv10 | 500 | Ba1Sr1Pb1Hg1O4 | 19.207 | 80 | −37536.49178 | 8.0757 10.7593 | −0.004 | 0.0026 |
| Our DFT code | r2scan+rvv10 | 500 | Ba1Sr1Pb1Hg1O4 | 19.290 | 30 | −37536.49064 | 7.9941 10.6444 | −0.049 | 0.0015 |
| Our DFT code | r2scan+rvv10 | 500 | Ba1Sr1Pb1Hg1O4 | 19.508 | 30 | −37536.48650 | 7.8537 10.4808 | −0.665 | 0.0010 |
| Our DFT code | r2scan+rvv10 | 500 | Ba1Sr1Pb1Hg1O4 | 19.456 | 30 | −37536.48453 | 7.8904 10.5335 | −0.748 | 0.0004 |
| Our DFT code | r2scan+rvv10 | 500 | Ba1Sr1Pb1Hg1O4 | 19.289 | 30 | −37536.48771 | 8.0052 10.6222 | −0.090 | 0.0009 |
| Our DFT code | r2scan+rvv10 | 500 | Ba1Sr1Pb1Hg1O4 | 19.301 | 30 | −37536.49065 | 7.9869 10.6361 | −0.082 | 0.0006 |
| Our DFT code | r2scan+rvv10 | 500 | Ba1Sr1Pb1Hg1O4 | 19.574 | 30 | −37536.47312 | 7.7955 10.4147 | −0.329 | 0.0017 |
| Our DFT code | r2scan+rvv10 | 500 | Ba1Sr1Pb1Hg1O4 | 19.577 | 30 | −37536.47312 | 7.7929 10.4122 | −0.340 | 0.0009 |
| Our DFT code | r2scan+rvv10 | 500 | Ba1Sr1Pb1Hg1O4 | 19.923 | 30 | −37536.41313 | 7.5629 10.1418 | −0.708 | 0.0004 |
| Our DFT code | r2scan+rvv10 | 500 | Ba1Sr1Pb1Hg1O4 | 19.940 | 30 | −37536.41320 | 7.5522 10.1299 | −0.741 | 0.0016 |
| Our DFT code | r2scan+rvv10 | 500 | Ba1Sr1Pb1Hg1O4 | 20.278 | 30 | −37536.30655 | 7.3349 9.8784 | −1.123 | 0.0007 |
| Our DFT code | r2scan+rvv10 | 500 | Ba1Sr1Pb1Hg1O4 | 20.319 | 30 | −37536.30686 | 7.3104 9.8519 | −1.193 | 0.0016 |
| Our DFT code | r2scan+rvv10 | 500 | Ba1Sr1Pb1Hg1O4 | 20.675 | 30 | −37536.15333 | 7.0849 9.6003 | −1.561 | 0.0041 |
| Our DFT code | r2scan+rvv10 | 500 | Ba1Sr1Pb1Hg1O4 | 20.723 | 30 | −37536.15386 | 7.0568 9.5716 | −1.628 | 0.0027 |
| Our DFT code | r2scan+rvv10 | 500 | Ba1Sr1Pb1Hg1O4 | 21.107 | 30 | −37535.96338 | 6.8106 9.3168 | −1.861 | 0.0085 |
| Our DFT code | r2scan+rvv10 | 500 | Ba1Sr1Pb1Hg1O4 | 21.189 | 30 | −37535.96673 | 6.7625 9.2711 | −1.866 | 0.0057 |
| Our DFT code | r2scan+rvv10 | 500 | Ba1Sr1Pb1Hg1O4 | 21.201 | 30 | −37535.96720 | 6.7549 9.2633 | −1.848 | 0.0055 |
| Our DFT code | r2scan+rvv10 | 500 | Ba1Sr1Pb1Hg1O4 | 21.655 | 30 | −37535.79182 | 6.4740 9.0118 | −1.538 | 0.0037 |
| Our DFT code | r2scan+rvv10 | 500 | Ba1Sr1Pb1Hg1O4 | 21.738 | 30 | −37535.80834 | 6.4537 8.9811 | −1.096 | 0.0010 |
| Our DFT code | r2scan+rvv10 | 500 | Ba1Sr1Pb1Hg1O4 | 21.798 | 30 | −37535.80928 | 6.4253 8.9522 | −1.138 | 0.0025 |
| Our DFT code | r2scan+rvv10 | 500 | Ba1Sr1Pb1Hg1O4 | 21.828 | 30 | −37535.80936 | 6.4096 8.9352 | −1.194 | 0.0058 |
| Our DFT code | r2scan+rvv10 | 500 | Ba1Sr1Pb1Hg1O4 | 20.965 | 30 | −37536.06280 | 6.9037 9.4137 | −1.790 | 0.0087 |
| Our DFT code | r2scan+rvv10 | 500 | Ba1Sr1Pb1Hg1O4 | 20.947 | 30 | −37536.06282 | 6.9149 9.4236 | −1.786 | 0.0027 |
| Our DFT code | r2scan+rvv10 | 500 | Ba1Sr1Pb1Hg1O4 | 21.431 | 30 | −37535.87472 | 6.6100 9.1311 | −1.719 | 0.0081 |
| Our DFT code | r2scan+rvv10 | 500 | Ba1Sr1Pb1Hg1O4 | 21.470 | 30 | −37535.87867 | 6.5916 9.1120 | −1.520 | 0.0035 |
| Our DFT code | r2scan+rvv10 | 500 | Ba1Sr1Pb1Hg1O4 | 21.493 | 30 | −37535.87883 | 6.5788 9.0991 | −1.554 | 0.0081 |
| Our DFT code | r2scan+rvv10 | 500 | Ba1Sr1Pb1Hg1O4 | 21.349 | 30 | −37535.92125 | 6.6638 9.1779 | −1.719 | 0.0040 |
